# Inelastic neutron scattering: Rb3Er2Cl3O12, polymorph S7

The nominal charges in Rb3Er2Cl3O12 are Rb +1, Er +3, Cl +5 and O -2.

Inelastic neutron scattering of polymorph S7: peaks of a powder's coherent one-phonon spectrum at 20 K, from the learned potential's phonons, averaged over Q from 2 to 10 1/Å
A peak is a bin, 1.30 meV wide, that stands over three combined standard errors above the dip between it and any higher one. The search starts after the first bin that lies wholly above 0.1 THz, and at most the ten highest are listed.
| Energy (meV) | THz | S (fm² per meV and atom) | Standard error of S over ten batches of directions |
| --- | --- | --- | --- |
| 5.9 | 1.42 | 0.5795 | ±0.0082 |
| 21.5 | 5.20 | 0.2808 | ±0.0037 |
| 29.3 | 7.10 | 0.0550 | ±0.0012 |
| 34.6 | 8.36 | 0.0161 | ±0.0005 |
| 41.1 | 9.93 | 0.0313 | ±0.0008 |
| 47.6 | 11.51 | 0.0190 | ±0.0005 |
| 54.1 | 13.09 | 0.0149 | ±0.0003 |
| 64.6 | 15.61 | 0.0121 | ±0.0002 |
| 103.7 | 25.07 | 0.0168 | ±0.0002 |
| 197.6 | 47.78 | 0.0176 | ±0.0002 |

Limits and warnings
The bars cover the sampling alone. Incoherent scattering, absorption, scattering by several phonons and the modes' widths are left out, as is which Q and E an instrument can reach.
For these phonons DFT's structure of S7 was relaxed afresh in the learned potential, which changed it by 2.2% in volume and up to 1.13 Å in an atom's place. The phonons are those of the result, which can differ from the search's structure too.
With the force constants interpolated between the supercell's own wave vectors, S7 has imaginary modes down to 0.08i THz, which are left out of any sum that meets them. At q = (0, 0, 1/2) in the conventional cell's reciprocal axes, interpolation gives 0.08i THz, and a supercell that holds that wave vector gives 0.13 THz. So that mode is an artefact of the interpolation.
In S7 95% of the rms force at 100 K isn't harmonic, so its values at that temperature and above are rough.
No separate long-range electric term is added to the phonons, so the splitting of longitudinal from transverse optical modes is missing at Γ and rough near it.
The potential has no spins, and magnetic scattering is left out.

Wall time and hardware
The phonons, the pair distributions and the neutron spectra together, in the learned potential, for S7 (40 atoms in the cell): 66 s on one H100 and 20 CPU cores, both shared with up to five other calculations.
